# Thermal expansion and heat capacity: Li20Zr2Ti, polymorph F3

Li20Zr2Ti is treated as an alloy, with no charges.

Thermal expansion and heat capacity of polymorph F3, from harmonic phonons in the learned potential
Polymorph F3's values are those of ordering F3-1 (P1, 46 atoms) alone. It stands for 97% of the weight at 300 K, which is its own and that of any other orderings that weren't calculated and are assigned to it. It is periodic, so disorder among the sites isn't included.
| At 300 K | Value | Error bar | The bar covers |
| --- | --- | --- | --- |
| Volume expansion, first order (10⁻⁶/K) | 69.0 | ±204.0 | supercell, mesh and strain; the two theories |
| Volume expansion, quasi-harmonic over volume (10⁻⁶/K) | 273.1 | ±218.4 | the two theories; the fit's range |
| Grüneisen parameter, αBV/Cv | 0.67 | ±1.98 | supercell, mesh and strain; the two theories |
| Cp (J/(K mol of atoms)) | 23.01 | ±1.89 | supercell, mesh and strain; the expansion's bar |
| Vibrational entropy (J/(K mol of atoms)) | 27.41 | ±0.01 | supercell, mesh and strain |
| Static bulk modulus (GPa) | 17.9 | ±0.1 | supercell, mesh and strain |
| Bulk modulus, quasi-harmonic over volume (GPa) | 7.8 | ±1.9 | the fit's range |
| Cp (J/(g K)) | 1.434 | ±0.118 | supercell, mesh and strain; the expansion's bar |
| Debye temperature of the hot limit, from the mean square frequency (K) | 419 | not calculated | nothing |

Linear expansion of F3 at 300 K, to first order (10⁻⁶/K)
| Run | Along a | Along b | Along c | Least principal value | Middle | Greatest |
| --- | --- | --- | --- | --- | --- | --- |
| Main | 11.6 | 12.9 | 44.4 | 11.5 | 12.9 | 44.6 |
| Repeated with other settings | 12.0 | 13.2 | 41.0 | 11.9 | 13.2 | 41.1 |

Against temperature
| T (K) | Volume expansion, first order (10⁻⁶/K) | Volume expansion, quasi-harmonic over volume (10⁻⁶/K) | Cp, first order (J/(g K)) | Bulk modulus, quasi-harmonic over volume (GPa) |
| --- | --- | --- | --- | --- |
| 100 | 31.9 | 50.1 | 0.775 | 13.5 |
| 200 | 60.0 | 131.0 | 1.275 | 11.1 |
| 300 | 69.0 | 273.1 | 1.434 | 7.8 |
| 400 | 72.7 | none | 1.502 | none |
| 600 | 75.4 | none | 1.565 | none |

Sources of the error bar on the first-order volume expansion of F3, added in quadrature
| Source | Arithmetic | Change (10⁻⁶/K) |
| --- | --- | --- |
| supercell, mesh and strain | 66.28 − 69.04 | −2.76 |
| the two theories | 273.06 − 69.04 | 204.02 |

Limits and warnings
No bar covers anharmonicity beyond the quasi-harmonic level or the functional's error.
Even at 100 K the two routes give 31.9 and 50.1 × 10⁻⁶/K for F3, so their difference may be partly numerical.
For these phonons DFT's structure of F3 was relaxed afresh in the learned potential, which changed it by −1.8% in volume and up to 0.78 Å in an atom's place. The phonons are those of the result, which can differ from the search's structure too.
In F3 40% of the rms force at 600 K isn't harmonic, so its values at that temperature and above are rough.
Values above room temperature assume that the phase survives. The electrons' heat capacity is left out.

Wall time and hardware
The relaxation and the phonons at rest, under strain and at each volume, with their tests, in the learned potential, for F3 (46 atoms in the cell): 295 s on one H100 and 20 CPU cores, both shared with up to five other calculations.
